# Adsorption in HSE06 for S1: Cs2SrRhCl7

Its self-consistent runs, the preliminary ones and those for corrections included. Energies and band edges depend on the cutoff and k-points, and different programs and functionals share no zero. A gap that is reported also takes in k-points off these meshes
| Program | Functional | Cutoff (eV) | Cell | Å³/atom | k-points | Energy (eV) | Band edges on its mesh (eV) | Pressure (GPa) | Largest force (eV/Å) |
| --- | --- | --- | --- | --- | --- | --- | --- | --- | --- |
| Our DFT code | r2scan+rvv10 | 500 | Cs4Sr2Rh2Cl14 | 29.487 | 9 | −57873.21958 | 3.4886 5.5250 | −0.047 | 0.0153 |
| Our DFT code | r2scan+rvv10 | 500 | Cs4Sr2Rh2Cl14 | 29.376 | 9 | −57873.22114 | 3.5326 5.5557 | −0.000 | 0.0010 |
| Our DFT code | r2scan+rvv10 | 500 | Cs4Sr2Rh2Cl14 | 29.376 | 24 | −57873.22122 | 3.5223 5.5909 | −0.000 | 0.0010 |
| Our DFT code | r2scan+rvv10 | 500 | Cs4Cl14Rh2Sr2 | 66.126 | 4 | −57871.31313 | −1.2415 1.0247 | 0.028 | 0.0057 |
| Our DFT code | r2scan+rvv10 (spin) | 500 | Cs4Cl14Rh2Sr2H1 | 63.251 | 4 | −57885.99572 |  | −0.096 | 1.3851 |
| Our DFT code | r2scan+rvv10 (spin) | 500 | Cs4Cl14Rh2Sr2H1 | 63.251 | 4 | −57885.91851 | 0.1338 0.8845 | 0.077 | 0.7549 |
| Our DFT code | r2scan+rvv10 (spin) | 500 | Cs4Cl14Rh2Sr2H1 | 63.251 | 5 | −57886.28870 | −0.8524 0.4473 | −0.017 | 0.3912 |
| Our DFT code | r2scan+rvv10 (spin) | 500 | Cs4Cl14Rh2Sr2H1 | 63.251 | 5 | −57886.01483 | −0.2746 1.0153 | 0.032 | 0.3294 |
| Our DFT code | r2scan+rvv10 (spin) | 500 | Cs4Cl14Rh2Sr2H1 | 63.251 | 10 | −57886.28922 | −0.7685 0.4472 | −0.017 | 0.3912 |
| Our DFT code | r2scan+rvv10 | 500 | Cs4Cl14Rh2Sr2 | 66.126 | 9 | −57871.31391 | −1.1642 0.8729 | 0.028 | 0.0056 |
| Our DFT code | r2scan+rvv10 | 500 | Cs4Cl14Rh2Sr2 | 66.126 | 5 | −57871.31297 | −1.2417 1.0221 | 0.032 | 0.0435 |
| Our DFT code | r2scan+rvv10 | 500 | Cs4Cl14Rh2Sr2 | 66.126 | 4 | −57871.31313 | −1.2416 1.0247 | 0.028 | 0.0059 |
| Our DFT code | r2scan+rvv10 | 500 | H2 | 975.000 | 1 | −31.80144 | −10.7585 0.1427 | 0.000 | 0.0074 |
| Our DFT code | hse06+d4 (spin) | 420 | Cs4Cl14Rh2Sr2H1 | 63.251 | 4 | −57784.82910 |  |  | 0.4789 |
| Our DFT code | r2scan+rvv10 (spin) | 500 | Cs4Cl14Rh2Sr2H1 | 63.251 | 4 | −57886.25549 |  |  | 0.3929 |
| Our DFT code | r2scan+rvv10 (spin) | 500 | Cs4Cl14Rh2Sr2H1 | 63.251 | 10 | −57886.28922 |  |  | 0.3912 |
| Our DFT code | r2scan+rvv10 | 500 | Cs4Cl14Rh2Sr2 | 66.126 | 4 | −57871.27256 | −1.1642 0.8737 |  | 0.0153 |
| Our DFT code | r2scan+rvv10 | 500 | Cs4Cl14Rh2Sr2 | 66.126 | 9 | −57871.31391 | −1.1642 0.8729 |  | 0.0056 |
| Our DFT code | hse06+d4 | 420 | Cs4Cl14Rh2Sr2 | 66.126 | 4 | −57769.80056 | −2.0824 1.3271 |  | 0.1791 |
| Our DFT code | hse06+d4 | 420 | H2 | 975.000 | 1 | −31.79664 | −11.5702 −0.0797 |  | 0.1274 |
| Our DFT code | hse06+d4 (spin) | 420 | Cs4Cl14Rh2Sr2H1 | 63.251 | 4 | −57784.87863 |  |  | 0.4420 |
| Our DFT code | r2scan+rvv10 (spin) | 500 | Cs4Cl14Rh2Sr2H1 | 63.251 | 4 | −57886.15726 |  |  | 0.4535 |
| Our DFT code | r2scan+rvv10 (spin) | 500 | Cs4Cl14Rh2Sr2H1 | 63.251 | 10 | −57886.18993 |  |  | 0.4517 |
| Our DFT code | hse06+d4 | 420 | Cs4Cl14Rh2Sr2 | 66.126 | 4 | −57769.80725 | −2.0506 1.3495 |  | 0.1792 |
| Our DFT code | r2scan+rvv10 | 500 | Cs4Cl14Rh2Sr2 | 66.126 | 4 | −57871.26483 | −1.1362 0.8958 |  | 0.1920 |
| Our DFT code | r2scan+rvv10 | 500 | Cs4Cl14Rh2Sr2 | 66.126 | 10 | −57871.30563 | −1.1364 0.8950 |  | 0.2010 |
| Our DFT code | hse06+d4 (spin) | 420 | Cs4Cl14Rh2Sr2H1 | 63.251 | 4 | −57784.87417 |  |  | 0.4391 |
| Our DFT code | r2scan+rvv10 (spin) | 500 | Cs4Cl14Rh2Sr2H1 | 63.251 | 4 | −57886.19982 |  |  | 0.4587 |
| Our DFT code | r2scan+rvv10 (spin) | 500 | Cs4Cl14Rh2Sr2H1 | 63.251 | 10 | −57886.23256 |  |  | 0.4569 |

Further known sources of error: the slab's atoms that were held still.
